# Excerpts of the magnetic runs: In2Ni3Si3 (part 2 of 5)

These runs are our DFT code's, and start from VASP's structure. Unless another functional is named they are based on r²SCAN, with a Hubbard U where the polymorph has one.

The nominal charges in In2Ni3Si3 are In +3, Ni +2 and Si -4.

Starting structure, polymorph S26, from a relaxation in r²SCAN+rVV10 that didn't meet its tolerances
atoms  volume (Å³ an atom)
64     15.291

Our DFT code, linear response in r²SCAN+U, polymorph S26, in a first state, with U in = Ni 4.0 eV, cell repeated 1×1×1
Crystal: 64 atoms, lattice volume = 978.597 Å³
Ni (atom 24 and its equivalents): n₀ = 9.0125, χ₀ = -0.3009 eV⁻¹, χ = -0.0708 eV⁻¹, U = 10.807 eV
Ni (atom 25 and its equivalents): n₀ = 9.0144, χ₀ = -0.2996 eV⁻¹, χ = -0.0708 eV⁻¹, U = 10.782 eV
Ni (atom 26 and its equivalents): n₀ = 9.0138, χ₀ = -0.2743 eV⁻¹, χ = -0.0696 eV⁻¹, U = 10.729 eV
Ni (atom 27 and its equivalents): n₀ = 9.0162, χ₀ = -0.3160 eV⁻¹, χ = -0.0732 eV⁻¹, U = 10.495 eV
Ni (atom 28 and its equivalents): n₀ = 9.0537, χ₀ = -0.3081 eV⁻¹, χ = -0.0723 eV⁻¹, U = 10.587 eV
Ni (atom 29 and its equivalents): n₀ = 9.0540, χ₀ = -0.3071 eV⁻¹, χ = -0.0724 eV⁻¹, U = 10.564 eV
Ni (atom 30 and its equivalents): n₀ = 9.0138, χ₀ = -0.3058 eV⁻¹, χ = -0.0716 eV⁻¹, U = 10.699 eV
Ni (atom 31 and its equivalents): n₀ = 9.0134, χ₀ = -0.3044 eV⁻¹, χ = -0.0717 eV⁻¹, U = 10.662 eV
(the other sites' lines are left out, though they count in each element's mean)

Our DFT code, linear response in r²SCAN+U, polymorph S26, in the lowest state of the search below, with U in = Ni 10.56 eV, cell repeated 1×1×1
Crystal: 64 atoms, lattice volume = 978.597 Å³
Ni (atom 24 and its equivalents): n₀ = 8.8025, χ₀ = -0.1135 eV⁻¹, χ = -0.0543 eV⁻¹, U = 9.591 eV
Ni (atom 25 and its equivalents): n₀ = 9.1901, χ₀ = -0.1933 eV⁻¹, χ = -0.0575 eV⁻¹, U = 12.206 eV
Ni (atom 26 and its equivalents): n₀ = 9.1762, χ₀ = -0.1924 eV⁻¹, χ = -0.0578 eV⁻¹, U = 12.118 eV
Ni (atom 27 and its equivalents): n₀ = 8.7506, χ₀ = -0.0842 eV⁻¹, χ = -0.0422 eV⁻¹, U = 11.820 eV
Ni (atom 28 and its equivalents): n₀ = 9.2324, χ₀ = -0.1945 eV⁻¹, χ = -0.0583 eV⁻¹, U = 12.004 eV
Ni (atom 29 and its equivalents): n₀ = 8.7551, χ₀ = -0.0758 eV⁻¹, χ = -0.0385 eV⁻¹, U = 12.782 eV
Ni (atom 30 and its equivalents): n₀ = 9.1994, χ₀ = -0.2007 eV⁻¹, χ = -0.0575 eV⁻¹, U = 12.416 eV
Ni (atom 31 and its equivalents): n₀ = 8.8039, χ₀ = -0.1139 eV⁻¹, χ = -0.0551 eV⁻¹, U = 9.369 eV
(the other sites' lines are left out, though they count in each element's mean)



Occupation-matrix control in r²SCAN+U, polymorph S26, Ni with 9 electrons on fifteen of the cell's many Ni ions, over which the whole cell's energy is shared, while the others start as they last ended: 5 of 5 starts converged (the shell has 5 high-spin fillings), and the lowest 5 are listed
start                                  above lowest (eV an ion)  gap (eV)  moments (μB)
↑ z2 xz yz x2-y2 xy, ↓ z2 xz yz xy     0.0000                    0.00      Si |m| 0.00 to 0.10 Ni |m| 0.00 to 0.97
↑ z2 xz yz x2-y2 xy, ↓ z2 yz x2-y2 xy  0.0032                    0.00      Ni |m| 0.00 to 0.96
↑ z2 xz yz x2-y2 xy, ↓ z2 xz yz x2-y2  0.0053                    0.00      Si |m| 0.00 to 0.11 Ni |m| 0.00 to 0.95
↑ z2 xz yz x2-y2 xy, ↓ xz yz x2-y2 xy  0.0073                    0.00      Ni |m| 0.01 to 0.97
↑ z2 xz yz x2-y2 xy, ↓ z2 xz x2-y2 xy  0.0183                    0.00      Ni |m| 0.00 to 0.96

Occupation-matrix control in r²SCAN+U, polymorph S26, Ni with 8 electrons on nine of the cell's many Ni ions, over which the whole cell's energy is shared, while the others start as they last ended: 11 of 12 starts converged (the shell has 10 high-spin fillings), and the lowest 10 are listed
start                               above lowest (eV an ion)  gap (eV)  moments (μB)
↑ z2 xz x2-y2 xy, ↓ z2 xz x2-y2 xy  0.0000                    0.00      Ni |m| 0.00 to 0.96
↑ z2 xz yz x2-y2 xy, ↓ z2 xz x2-y2  0.0189                    0.00      Ni |m| 0.00 to 0.96
↑ z2 xz yz x2-y2 xy, ↓ z2 yz x2-y2  0.0189                    0.00      Ni |m| 0.00 to 0.96
↑ z2 xz yz x2-y2 xy, ↓ z2 x2-y2 xy  0.0189                    0.00      Ni |m| 0.00 to 0.96
↑ z2 xz yz x2-y2 xy, ↓ z2 xz yz     0.0365                    0.00      Si |m| 0.00 to 0.14 Ni |m| 0.01 to 0.95
↑ z2 xz yz x2-y2 xy, ↓ xz yz xy     0.0420                    0.00      Si |m| 0.00 to 0.14 Ni |m| 0.01 to 0.95
↑ z2 xz yz x2-y2 xy, ↓ yz x2-y2 xy  0.0431                    0.00      Si |m| 0.00 to 0.17 Ni |m| 0.01 to 0.94
↑ z2 xz yz x2-y2 xy, ↓ z2 yz xy     0.0536                    0.00      Si |m| 0.00 to 0.17 Ni |m| 0.01 to 0.95
↑ z2 xz yz x2-y2 xy, ↓ xz x2-y2 xy  0.0623                    0.00      Si |m| 0.00 to 0.17 Ni |m| 0.00 to 0.93
↑ z2 xz yz x2-y2, ↓ z2 xz yz x2-y2  0.0727                    0.00      Ni |m| 0.00 to 0.96

Our DFT code, U-ramping in r²SCAN+U, polymorph S26 (some columns)
ramp step   1: up U = 0.0000 eV  F+E_penalty+E_count = -245431.93182416 eV  (n_scf = 32, accepted)
ramp step   2: up U = 0.2500 eV  F+E_penalty+E_count = -245429.06193108 eV  (n_scf = 19, accepted)
ramp step   3: up U = 0.5000 eV  F+E_penalty+E_count = -245426.20915094 eV  (n_scf = 19, accepted)
ramp step   4: up U = 1.0000 eV  F+E_penalty+E_count = -245420.55481869 eV  (n_scf = 20, accepted)
ramp step   5: up U = 1.5000 eV  F+E_penalty+E_count = -245414.96859792 eV  (n_scf = 20, accepted)
ramp step   6: up U = 2.2500 eV  F+E_penalty+E_count = -245406.71651337 eV  (n_scf = 22, accepted)
ramp step   7: up U = 3.0000 eV  F+E_penalty+E_count = -245398.61695428 eV  (n_scf = 22, accepted)
ramp step   8: up U = 3.7500 eV  F+E_penalty+E_count = -245390.67049681 eV  (n_scf = 23, accepted)
ramp step   9: up U = 4.5000 eV  F+E_penalty+E_count = -245382.87768689 eV  (n_scf = 25, accepted)
ramp step  10: up U = 5.2500 eV  F+E_penalty+E_count = -245375.23710897 eV  (n_scf = 20, accepted)
ramp step  11: up U = 6.0000 eV  F+E_penalty+E_count = -245367.74504154 eV  (n_scf = 19, accepted)
ramp step  12: up U = 6.7500 eV  F+E_penalty+E_count = -245360.39927489 eV  (n_scf = 19, accepted)
ramp step  13: up U = 7.5000 eV  F+E_penalty+E_count = -245353.19832540 eV  (n_scf = 19, accepted)
ramp step  14: up U = 8.2500 eV  F+E_penalty+E_count = -245346.14068961 eV  (n_scf = 28, accepted)
(the later steps, up to the full U, are left out; the next table has where the ramp ended)

The routes to the ground state at that U, polymorph S26. Each is named for its start, which the run is free to leave. The fillings tried have the nominal charge's count of electrons, or one within an electron of it. Where none of them beat the state that the search began with, an element's lowest filling is that state's
route                          E (eV)         gap (eV)  moments (μB)
lowest of all                  -245327.30001  0.0       Si |m| 0.00 to 0.10 Ni |m| 0.00 to 0.96
each element's lowest filling  -245327.30001  0.0       Si |m| 0.00 to 0.10 Ni |m| 0.00 to 0.96
Our code's search              -245325.27709  0.0       Ni |m| 0.00 to 0.00
U-ramping                      -245325.27709  0.0       Ni |m| 0.00 to 0.00

Unlike fillings after relaxation of the cell and atoms in r²SCAN+U+D4, polymorph S26. The spin orders are calculated on filling 1
state      atoms  volume (Å³ an atom)  space group  E (eV)         gap (eV)  moments (μB)
filling 1  64     17.204               P1           -245347.15097  0.0       Ni |m| 0.00 to 0.98
filling 2  64     17.118               P1           -245347.05138  0.0       Ni |m| 0.00 to 0.98
filling 3  64     17.149               P1           -245346.2373   0.0       Ni |m| 0.00 to 0.98

The same in HSE06+D4, polymorph S26
state      E (eV)         gap (eV)  moments (μB)
filling 1  -245035.08938  0.0       Ni |m| 0.00 to 0.98
filling 2  -245035.64785  0.0       Ni |m| 0.00 to 0.97
filling 3  -245036.76851  0.0       Ni |m| 0.00 to 0.95

The primitive cell to which the supercells and wavevectors below refer, and its spins, polymorph S26
a =   3.9503  -0.0112   0.0970  (Å; length 3.952)
b =  -0.0186   4.7358  -0.3917  (Å; length 4.752)
c =   0.7322  -6.5215  59.4122  (Å; length 59.774)
element  fractional position   moment (μB)
Ni       0.7367 0.8670 0.2862  +0.97
Ni       0.9559 0.0521 0.3294  +0.98
Ni       0.2320 0.5797 0.2683  +0.97
Ni       0.9790 0.3479 0.3708  +0.97
Ni       0.3395 0.7459 0.1420  +0.97
Ni       0.4797 0.6320 0.3924  +0.97
Ni       0.7209 0.1176 0.0864  +0.98
Ni       0.4843 0.0840 0.7043  +0.98
Ni       0.8506 0.9657 0.8691  +0.98
Ni       0.9838 0.3752 0.7270  +0.97
Ni       0.8995 0.5623 0.8084  +0.98
Ni       0.5386 0.1588 0.6261  +0.98
Ni       0.7990 0.2753 0.9103  +0.98
Ni       0.4241 0.7797 0.6613  +0.98
Ni       0.2947 0.5622 0.9301  +0.97
Ni       0.5659 0.6369 0.6059  +0.98

Collinear spin orders in r²SCAN+U, polymorph S26: the lowest 14 of 33, each against parallel spins in its own supercell (rows of the matrix on the primitive cell)
supercell    spins             above parallel (meV a primitive cell)  gap (eV)
100/010/001  uuuududdudduuduu  -4.733                                 0.00
100/010/001  ddddududdddudddu  -3.773                                 0.00
100/010/001  dddduduuuduudduu  -1.844                                 0.00
100/010/001  uuuuuuduuuuduuud  1.194                                  0.00
100/010/001  uuuuuuuududddudd  1.444                                  0.00
100/010/001  ddddudduuuuduuud  2.085                                  0.00
100/010/001  uuuudddddduduudd  2.352                                  0.00
100/010/001  uuuuddduuuuuuudd  2.819                                  0.00
100/010/001  uuuuuuuduuuudddu  5.003                                  0.00
100/010/001  uuuudduddududddd  6.613                                  0.00
100/010/001  duduuuuudddudddu  7.018                                  0.00
100/010/001  ududddudddduuddd  7.074                                  0.00
100/010/001  ddududuuduuddudu  7.989                                  0.00
100/010/001  duuuuuuudduududd  9.367                                  0.00

The order that is called the lowest from here on, polymorph S26
uuuududdudduuduu in 100/010/001

Orders of polymorph S26 that are left out of that ranking and of the fit
supercell    spins             above parallel (meV a primitive cell)  why
100/010/001  duddddduuududddd  8.870                                  A shell's filling changed, in it or in its cell's parallel start.
100/010/001  uuududduududdddu  6.310                                  A shell's filling changed, in it or in its cell's parallel start.
100/010/001  ddduududdduuuduu  2.340                                  A shell's filling changed, in it or in its cell's parallel start.
100/010/001  udddddudududdddd  10.749                                 A shell's filling changed, in it or in its cell's parallel start.
100/010/001  duudddddddduuuuu  17.040                                 A shell's filling changed, in it or in its cell's parallel start.

Heisenberg fit, E = −Σ J s·s′ over pairs of unit spins within 13.5 Å, polymorph S26: 33 orders, rms energy 12.461 meV, rms miss of an order that is left out 3.334 meV
pair   distance (Å)  pairs a cell  J (meV)         error (meV)
Ni–Ni  2.48–2.66     11            0.039           0.189
Ni–Ni  2.71–2.77     3             0.418           0.321
Ni–Ni  3.04–3.04     1             not determined
Ni–Ni  3.28–3.30     2             -0.648          0.367
Ni–Ni  3.77–3.95     18            0.337           0.142
Ni–Ni  4.02–4.19     2             not determined
Ni–Ni  4.25–4.38     9             0.287           0.208
Ni–Ni  4.46–4.66     10            0.160           0.175
Ni–Ni  4.67–4.86     30            0.128           0.121
Ni–Ni  4.87–5.05     9             0.265           0.132
Ni–Ni  5.10–5.26     5             not determined
Ni–Ni  5.40–5.53     5             not determined
Ni–Ni  5.67–5.87     10            not determined
Ni–Ni  5.91–6.09     4             not determined
Ni–Ni  6.12–6.32     55            not determined
Ni–Ni  6.32–6.49     11            not determined
Ni–Ni  6.55–6.73     9             not determined
Ni–Ni  6.75–6.95     6             not determined
Ni–Ni  6.96–7.16     16            not determined
Ni–Ni  7.17–7.37     17            not determined
Ni–Ni  7.38–7.57     15            not determined
Ni–Ni  7.60–7.78     14            not determined
Ni–Ni  7.81–7.98     37            not determined
Ni–Ni  8.02–8.21     22            not determined
Ni–Ni  8.22–8.42     15            not determined
Ni–Ni  8.43–8.62     21            not determined
Ni–Ni  8.63–8.82     24            not determined
Ni–Ni  8.84–9.04     13            not determined
Ni–Ni  9.04–9.22     28            not determined
Ni–Ni  9.24–9.44     36            not determined
Ni–Ni  9.44–9.64     40            not determined
Ni–Ni  9.65–9.84     18            not determined
Ni–Ni  9.85–10.05    29            not determined
Ni–Ni  10.06–10.25   34            not determined
Ni–Ni  10.26–10.44   59            not determined
Ni–Ni  10.46–10.65   31            not determined
Ni–Ni  10.66–10.86   22            not determined
Ni–Ni  10.87–11.07   41            not determined
Ni–Ni  11.07–11.25   20            not determined
Ni–Ni  11.28–11.47   22            not determined
Ni–Ni  11.48–11.68   29            not determined
Ni–Ni  11.68–11.88   44            not determined
Ni–Ni  11.89–12.08   30            not determined
Ni–Ni  12.10–12.29   46            not determined
Ni–Ni  12.30–12.49   79            not determined
Ni–Ni  12.50–12.69   30            not determined
Ni–Ni  12.70–12.89   75            not determined
Ni–Ni  12.90–13.10   40            not determined
Ni–Ni  13.11–13.31   51            not determined
Ni–Ni  13.32–13.50   49            not determined




Classical Monte Carlo on the fitted couplings, without anisotropy, polymorph S26. Those that aren't determined keep the damped fit's own values. The order parameter m is the root of the spins' share in their strongest wavevector, and the other columns are the largest cell's. χ is from the net moment's mean square with nothing subtracted, so in a cell with a net moment it grows with the cell
T (K)  m, 1536 spins  m, 3840 spins  m, 7168 spins  C (k_B a spin)  χ (μB/T a spin)  net moment / saturation  wavevector
1.12   0.729          0.800          0.766          1.16            67.9             0.222                    0 0 0.5
1.49   0.767          0.704          0.706          0.99            92               0.292                    0 0 0.5
1.98   0.707          0.695          0.673          1.30            76.1             0.313                    0 0 0
2.45   0.690          0.658          0.740          1.11            23.4             0.190                    0 0 0.5
3.25   0.657          0.631          0.675          1.01            53.6             0.336                    0 0 0
4.31   0.621          0.622          0.578          1.40            21.6             0.245                    0 0 0
5.33   0.556          0.529          0.502          1.52            19.2             0.254                    0 0 0.5
7.07   0.438          0.406          0.419          1.94            1.37             0.075                    0 0 0.5
9.39   0.285          0.231          0.202          0.96            1.01             0.075                    0 0 0.5
11.6   0.199          0.140          0.109          0.37            0.141            0.031                    0 0.071 0.5
15.4   0.182          0.121          0.092          0.17            0.0385           0.018                    0.062 0 0

Peaks in that Monte Carlo, polymorph S26
spins  peak of m's variance (K)  maximum of smoothed C (K)  its height (k_B a spin)
1536   4.91                      5.72                       1.58
3840   1.29                      7.59                       1.44
7168   3.61                      7.07                       1.67
peak of m's variance for 8 sets of couplings drawn from the fit's errors, each cooled through half as many temperatures, 1536 spins (K): 1.86, 3.27, 2.72, 2.51, 0.67, 2.21, 1.35, 3.67
their standard deviation (K): 0.99
m at the lowest temperature (0.389 K), from the smallest cell to the largest: 0.738, 0.826, 0.731
the largest cell's strongest wavevector at the 33 temperatures below the peak: 0 0 0 at 19; 0 0 0.5 at 14
its highest m there: 0.936
m stays large well above the peak of its variance, so that peak may lie below the temperature at which the order is lost
changes of that wavevector where m > 0.7: 0.85–0.91 K, [0.0, 0.0, 0.0] to [0.0, 0.0, 0.5]; 0.98–1.05 K, [0.0, 0.0, 0.5] to [0.0, 0.0, 0.0]; 1.05–1.12 K, [0.0, 0.0, 0.0] to [0.0, 0.0, 0.5]; 1.49–1.6 K, [0.0, 0.0, 0.5] to [0.0, 0.0, 0.0]; 1.84–2.0 K, [0.0, 0.0, 0.0] to [0.0, 0.0, 0.5]

The lowest order after its own relaxation in r²SCAN+U+D4, polymorph S26
state         atoms  volume (Å³ an atom)  space group  E (eV)         gap (eV)  moments (μB)
lowest order  64     17.203               P1           -245347.16237  0.0       Ni |m| 0.00 to 0.98

The calculations on polymorph S26 stopped here
The hybrid's relaxation didn't end.

Starting structure, polymorph S3, from a relaxation in r²SCAN+rVV10 that didn't meet its tolerances
atoms  volume (Å³ an atom)
64     15.204

Our DFT code, linear response in r²SCAN+U, polymorph S3, in a first state, with U in = Ni 4.0 eV, cell repeated 1×1×1
Crystal: 64 atoms, lattice volume = 973.030 Å³
Ni (atom 24 and its equivalents): n₀ = 9.0130, χ₀ = -0.2990 eV⁻¹, χ = -0.0709 eV⁻¹, U = 10.766 eV
Ni (atom 25 and its equivalents): n₀ = 9.0149, χ₀ = -0.2999 eV⁻¹, χ = -0.0708 eV⁻¹, U = 10.788 eV
Ni (atom 26 and its equivalents): n₀ = 9.0137, χ₀ = -0.2801 eV⁻¹, χ = -0.0698 eV⁻¹, U = 10.768 eV
Ni (atom 27 and its equivalents): n₀ = 9.0160, χ₀ = -0.3094 eV⁻¹, χ = -0.0729 eV⁻¹, U = 10.493 eV
Ni (atom 28 and its equivalents): n₀ = 9.0531, χ₀ = -0.3095 eV⁻¹, χ = -0.0725 eV⁻¹, U = 10.568 eV
Ni (atom 29 and its equivalents): n₀ = 9.0545, χ₀ = -0.3051 eV⁻¹, χ = -0.0723 eV⁻¹, U = 10.561 eV
Ni (atom 30 and its equivalents): n₀ = 9.0136, χ₀ = -0.3068 eV⁻¹, χ = -0.0719 eV⁻¹, U = 10.662 eV
Ni (atom 31 and its equivalents): n₀ = 9.0151, χ₀ = -0.3034 eV⁻¹, χ = -0.0714 eV⁻¹, U = 10.713 eV
(the other sites' lines are left out, though they count in each element's mean)

Our DFT code, linear response in r²SCAN+U, polymorph S3, in the lowest state of the search below, with U in = Ni 10.61 eV, cell repeated 1×1×1
Crystal: 64 atoms, lattice volume = 973.030 Å³
Ni (atom 24 and its equivalents): n₀ = 8.8075, χ₀ = -0.1133 eV⁻¹, χ = -0.0548 eV⁻¹, U = 9.437 eV
Ni (atom 25 and its equivalents): n₀ = 8.7976, χ₀ = -0.1071 eV⁻¹, χ = -0.0519 eV⁻¹, U = 9.913 eV
Ni (atom 26 and its equivalents): n₀ = 9.1776, χ₀ = -0.1887 eV⁻¹, χ = -0.0576 eV⁻¹, U = 12.063 eV
Ni (atom 27 and its equivalents): n₀ = 8.7762, χ₀ = -0.0913 eV⁻¹, χ = -0.0455 eV⁻¹, U = 11.011 eV
Ni (atom 28 and its equivalents): n₀ = 8.7765, χ₀ = -0.0745 eV⁻¹, χ = -0.0389 eV⁻¹, U = 12.317 eV
Ni (atom 29 and its equivalents): n₀ = 8.7661, χ₀ = -0.0772 eV⁻¹, χ = -0.0396 eV⁻¹, U = 12.307 eV
Ni (atom 30 and its equivalents): n₀ = 8.8204, χ₀ = -0.1212 eV⁻¹, χ = -0.0578 eV⁻¹, U = 9.052 eV
Ni (atom 31 and its equivalents): n₀ = 8.7999, χ₀ = -0.1137 eV⁻¹, χ = -0.0547 eV⁻¹, U = 9.477 eV
(the other sites' lines are left out, though they count in each element's mean)



Occupation-matrix control in r²SCAN+U, polymorph S3, Ni with 9 electrons on many of the cell's many Ni ions, over which the whole cell's energy is shared, while the others start as they last ended: 5 of 5 starts converged (the shell has 5 high-spin fillings), and the lowest 5 are listed
start                                  above lowest (eV an ion)  gap (eV)  moments (μB)
↑ z2 xz yz x2-y2 xy, ↓ xz yz x2-y2 xy  0.0000                    0.00      Si |m| 0.00 to 0.15 Ni |m| 0.01 to 0.95
↑ z2 xz yz x2-y2 xy, ↓ z2 xz yz xy     0.0010                    0.00      Si |m| 0.00 to 0.15 Ni |m| 0.01 to 0.95
↑ z2 xz yz x2-y2 xy, ↓ z2 xz yz x2-y2  0.0058                    0.00      Si |m| 0.00 to 0.14 Ni |m| 0.01 to 0.95
↑ z2 xz yz x2-y2 xy, ↓ z2 yz x2-y2 xy  0.0072                    0.00      Si |m| 0.00 to 0.16 Ni |m| 0.04 to 0.93
↑ z2 xz yz x2-y2 xy, ↓ z2 xz x2-y2 xy  0.0072                    0.00      Si |m| 0.00 to 0.16 Ni |m| 0.04 to 0.93

Occupation-matrix control in r²SCAN+U, polymorph S3, Ni with 8 electrons on one of the cell's many Ni ions, over which the whole cell's energy is shared, while the others start as they last ended: 12 of 12 starts converged (the shell has 10 high-spin fillings), and the lowest 10 are listed
start                               above lowest (eV an ion)  gap (eV)  moments (μB)
↑ z2 xz yz x2-y2 xy, ↓ z2 yz xy     0.0000                    0.00      Si |m| 0.00 to 0.13 Ni |m| 0.01 to 0.95
↑ z2 yz x2-y2 xy, ↓ z2 yz x2-y2 xy  0.0000                    0.00      Si |m| 0.00 to 0.13 Ni |m| 0.01 to 0.95
↑ z2 xz yz x2-y2 xy, ↓ z2 xz yz     0.0004                    0.00      Si |m| 0.00 to 0.13 Ni |m| 0.01 to 0.95
↑ z2 xz yz x2-y2 xy, ↓ z2 x2-y2 xy  0.0005                    0.00      Si |m| 0.00 to 0.13 Ni |m| 0.01 to 0.95
↑ z2 xz yz x2-y2 xy, ↓ z2 yz x2-y2  0.2211                    0.00      Si |m| 0.01 to 0.12 Ni |m| 0.76 to 0.94
↑ z2 xz yz x2-y2 xy, ↓ z2 xz xy     0.2211                    0.00      Si |m| 0.01 to 0.12 Ni |m| 0.76 to 0.94
↑ z2 xz yz x2-y2 xy, ↓ xz x2-y2 xy  0.2211                    0.00      Si |m| 0.01 to 0.12 Ni |m| 0.76 to 0.94
↑ z2 xz yz x2-y2 xy, ↓ xz yz x2-y2  0.2211                    0.00      Si |m| 0.01 to 0.12 Ni |m| 0.76 to 0.94
↑ z2 xz yz x2-y2 xy, ↓ xz yz xy     0.2211                    0.00      Si |m| 0.01 to 0.12 Ni |m| 0.76 to 0.94
↑ z2 xz yz x2-y2 xy, ↓ yz x2-y2 xy  0.2238                    0.00      Si |m| 0.01 to 0.12 Ni |m| 0.76 to 0.94

Our DFT code, U-ramping in r²SCAN+U, polymorph S3 (some columns)
ramp step   1: up U = 0.0000 eV  F+E_penalty+E_count = -245432.54662075 eV  (n_scf = 41, accepted)
ramp step   2: up U = 0.2500 eV  F+E_penalty+E_count = -245429.68364038 eV  (n_scf = 29, accepted)
ramp step   3: up U = 0.5000 eV  F+E_penalty+E_count = -245426.83782147 eV  (n_scf = 25, accepted)
ramp step   4: up U = 1.0000 eV  F+E_penalty+E_count = -245421.19754201 eV  (n_scf = 29, accepted)
ramp step   5: up U = 1.5000 eV  F+E_penalty+E_count = -245415.62551574 eV  (n_scf = 30, accepted)
ramp step   6: up U = 2.2500 eV  F+E_penalty+E_count = -245407.39481418 eV  (n_scf = 26, accepted)
ramp step   7: up U = 3.0000 eV  F+E_penalty+E_count = -245399.31597125 eV  (n_scf = 28, accepted)
ramp step   8: up U = 3.7500 eV  F+E_penalty+E_count = -245391.38784139 eV  (n_scf = 20, accepted)
ramp step   9: up U = 4.5000 eV  F+E_penalty+E_count = -245383.60920260 eV  (n_scf = 20, accepted)
ramp step  10: up U = 5.2500 eV  F+E_penalty+E_count = -245375.97876771 eV  (n_scf = 19, accepted)
ramp step  11: up U = 6.0000 eV  F+E_penalty+E_count = -245368.49519461 eV  (n_scf = 19, accepted)
ramp step  12: up U = 6.7500 eV  F+E_penalty+E_count = -245361.15709492 eV  (n_scf = 19, accepted)
ramp step  13: up U = 7.5000 eV  F+E_penalty+E_count = -245353.96304098 eV  (n_scf = 19, accepted)
ramp step  14: up U = 8.2500 eV  F+E_penalty+E_count = -245346.91157077 eV  (n_scf = 18, accepted)
(the later steps, up to the full U, are left out; the next table has where the ramp ended)

The routes to the ground state at that U, polymorph S3. Each is named for its start, which the run is free to leave. The fillings tried have the nominal charge's count of electrons, or one within an electron of it. Where none of them beat the state that the search began with, an element's lowest filling is that state's
route                          E (eV)         gap (eV)  moments (μB)
lowest of all                  -245327.25396  0.0       Si |m| 0.00 to 0.15 Ni |m| 0.01 to 0.95
each element's lowest filling  -245327.25396  0.0       Si |m| 0.00 to 0.15 Ni |m| 0.01 to 0.95
Our code's search              -245325.62469  0.0       Ni |m| 0.00 to 0.00
U-ramping                      -245325.62469  0.0       Ni |m| 0.00 to 0.00

Unlike fillings after relaxation of the cell and atoms in r²SCAN+U+D4, polymorph S3. The spin orders are calculated on filling 2
state      atoms  volume (Å³ an atom)  space group  E (eV)         gap (eV)  moments (μB)
filling 1  64     18.0                 P1           -245351.66269  0.0       Ni |m| 0.00 to 0.98
filling 2  64     18.174               P1           -245352.34469  0.0       Ni |m| 0.02 to 0.99
filling 3  64     18.121               P1           -245352.18528  0.0       Ni |m| 0.01 to 0.99

The same in HSE06+D4, polymorph S3
state      E (eV)         gap (eV)  moments (μB)
filling 2  -245026.86528  0.0       Ni |m| 0.02 to 0.99
filling 3  -245026.8744   0.0       Ni |m| 0.01 to 1.00
filling 1  -245028.2662   0.0       Ni |m| 0.06 to 0.99

The primitive cell to which the supercells and wavevectors below refer, and its spins, polymorph S3
a =   3.9903   0.0236   0.1396  (Å; length 3.993)
b =   0.0309   4.7316   0.0826  (Å; length 4.732)
c =   4.0110   2.7987  61.7959  (Å; length 61.989)
element  fractional position   moment (μB)
Ni       0.3705 0.4009 0.3016  +0.98
Ni       0.4984 0.9917 0.1774  +0.98
Ni       0.1937 0.7168 0.3333  +0.96
Ni       0.1756 0.2037 0.3464  +0.96
Ni       0.9866 0.7433 0.1983  +0.97
Ni       0.9030 0.6515 0.2797  +0.97
Ni       0.3667 0.5264 0.0975  +0.98
Ni       0.0310 0.8926 0.3806  +0.98
Ni       0.4168 0.7021 0.1438  +0.97
Ni       0.4308 0.2121 0.1323  +0.96
Ni       0.4962 0.6608 0.4001  +0.97
Ni       0.8823 0.7684 0.0778  +0.98
Ni       0.9653 0.7682 0.7008  +0.99
Ni       0.2187 0.1337 0.8657  +0.97
Ni       0.2123 0.6335 0.8692  +0.96
Ni       0.4578 0.5195 0.7226  +0.97
Ni       0.3407 0.4220 0.8038  +0.98
Ni       0.9804 0.2778 0.6246  +0.96
Ni       0.1272 0.3482 0.9061  +0.98
Ni       0.9029 0.4375 0.6703  +0.96
Ni       0.9207 0.9492 0.6571  +0.96
Ni       0.6044 0.0950 0.9244  +0.97
Ni       0.5028 0.4850 0.6045  +0.97


The order that is called the lowest from here on, polymorph S3
ududduuddudududddddduud in 100/010/001
By total energy a primitive cell, a run in another supercell lies below it, because the two supercells' parallel starts differ by more than its lead over that run. That can come from their k-meshes, or from a parallel start trapped in a higher state, which would flatter its supercell's orders, so this order may not be the lowest.





No Monte Carlo for polymorph S3, as the fit doesn't determine the couplings: it misses an order that is left out by over two fifths of the rms energy
range of the orders' energies, a spin, over k_B (K): 41.2

The lowest order after its own relaxation in r²SCAN+U+D4, polymorph S3
state         atoms  volume (Å³ an atom)  space group  E (eV)         gap (eV)  moments (μB)
lowest order  64     18.201               P1           -245352.36469  0.0       Ni |m| 0.01 to 0.99

On the structure relaxed in HSE06+D4, polymorph S3 (64 atoms, P1, 14.775 Å³ an atom). The gaps are between the points of a coarse k-mesh, and so are upper limits
method and order        E (eV)         gap (eV)  net moment (μB)  moments (μB)
HSE06+D4, lowest order  -245051.34668  0.0       -0.22            Ni |m| 0.00 to 0.02
runs in which some moments turned over or changed size, to under a third, and which so ended in another state than they started in: that relaxation

Our DFT code, HSE06+D4, polymorph S3: the lowest order once more, with slower mixing, since none of the final hybrid runs ended in it. It is on the structure that r²SCAN+U+D4 relaxed, at 500 eV and on a 3×3×1 k-mesh
Crystal: 64 atoms, lattice volume = 1164.888 Å³
Magnetization: -4.0000 μB (366.0000 up, 370.0000 down)
Absolute magnetization: 21.0982 μB (∫|ρ↑−ρ↓|, with the PAW one-centre terms)
E sigma→0 (E₀):  -245026.196940 eV
gap on that mesh (eV): 0.000
element  moment in r²SCAN+U (μB)  in HSE06 (μB)
Ni       +0.97                    +0.77
Ni       -0.98                    -0.84
Ni       +0.97                    +0.87
Ni       -0.97                    +0.28
Ni       -0.97                    -0.89
Ni       +0.97                    +0.88
Ni       +0.98                    +0.91
Ni       -0.98                    -0.85
Ni       -0.97                    -0.80
Ni       +0.97                    +0.64
Ni       -0.97                    -0.83
Ni       +0.97                    +0.07
Ni       -0.98                    -0.80
Ni       +0.99                    +0.84
Ni       -0.98                    -0.69
Ni       -0.97                    -0.90
Ni       -0.97                    -0.90
Ni       -0.97                    -0.79
Ni       -0.98                    -0.94
Ni       -0.96                    -0.81
Ni       +0.98                    -0.10
Ni       +0.97                    +0.82
Ni       -0.97                    -0.83
runs in which some moments turned over or changed size, to under a third, and which so ended in another state than they started in: this one

Starting structure, polymorph S33, from a relaxation in r²SCAN+rVV10 that didn't meet its tolerances
atoms  volume (Å³ an atom)
16     15.266

Our DFT code, linear response in r²SCAN+U, polymorph S33, in a first state, with U in = Ni 4.0 eV, cell repeated 2×2×1
Crystal: 64 atoms, lattice volume = 977.003 Å³
Ni (atom 6 and its equivalents): n₀ = 9.0136, χ₀ = -0.3163 eV⁻¹, χ = -0.0728 eV⁻¹, U = 10.575 eV
Ni (atom 8 and its equivalents): n₀ = 9.0051, χ₀ = -0.3124 eV⁻¹, χ = -0.0742 eV⁻¹, U = 10.272 eV
Ni (atom 10 and its equivalents): n₀ = 9.0515, χ₀ = -0.3378 eV⁻¹, χ = -0.0759 eV⁻¹, U = 10.204 eV

Our DFT code, linear response in r²SCAN+U, polymorph S33, in the lowest state of the search below, with U in = Ni 10.35 eV, cell repeated 2×2×1
Crystal: 64 atoms, lattice volume = 977.003 Å³
Ni (atom 6 and its equivalents): n₀ = 9.1915, χ₀ = -0.1980 eV⁻¹, χ = -0.0551 eV⁻¹, U = 13.089 eV
Ni (atom 7 and its equivalents): n₀ = 9.1915, χ₀ = -0.1980 eV⁻¹, χ = -0.0551 eV⁻¹, U = 13.087 eV
Ni (atom 8 and its equivalents): n₀ = 8.7986, χ₀ = -0.1117 eV⁻¹, χ = -0.0556 eV⁻¹, U = 9.053 eV
Ni (atom 9 and its equivalents): n₀ = 8.7986, χ₀ = -0.1117 eV⁻¹, χ = -0.0556 eV⁻¹, U = 9.055 eV
Ni (atom 10 and its equivalents): n₀ = 8.7248, χ₀ = -0.0662 eV⁻¹, χ = -0.0356 eV⁻¹, U = 13.011 eV
Ni (atom 11 and its equivalents): n₀ = 8.7248, χ₀ = -0.0662 eV⁻¹, χ = -0.0356 eV⁻¹, U = 13.016 eV



Occupation-matrix control in r²SCAN+U, polymorph S33, Ni with 8 electrons: 12 of 12 starts converged (the shell has 10 high-spin fillings), and the lowest 10 are listed
start                               above lowest (eV an ion)  gap (eV)  moments (μB)
↑ z2 xz yz x2-y2 xy, ↓ xz x2-y2 xy  0.0000                    0.00      Ni |m| 0.01 to 0.95
↑ z2 xz yz x2-y2 xy, ↓ yz x2-y2 xy  0.0000                    0.00      Ni |m| 0.01 to 0.95
↑ z2 xz yz x2-y2 xy, ↓ z2 xz yz     0.0915                    0.00      Ni |m| 0.00 to 0.01
↑ z2 xz yz x2-y2, ↓ z2 xz yz x2-y2  0.0920                    0.00      Ni |m| 0.00 to 0.00
↑ z2 xz x2-y2 xy, ↓ z2 xz x2-y2 xy  0.0920                    0.00      Ni |m| 0.00 to 0.00
↑ z2 xz yz x2-y2 xy, ↓ z2 x2-y2 xy  0.1178                    0.00      Si |m| 0.06 to 0.11 Ni |m| 0.80 to 0.91
↑ z2 xz yz x2-y2 xy, ↓ z2 xz xy     0.1178                    0.00      Si |m| 0.06 to 0.11 Ni |m| 0.80 to 0.91
↑ z2 xz yz x2-y2 xy, ↓ z2 yz xy     0.1178                    0.00      Si |m| 0.06 to 0.11 Ni |m| 0.80 to 0.91
↑ z2 xz yz x2-y2 xy, ↓ xz yz x2-y2  0.1384                    0.00      Si |m| 0.02 to 0.11 Ni |m| 0.81 to 0.91
↑ z2 xz yz x2-y2 xy, ↓ z2 xz x2-y2  0.1385                    0.00      Si |m| 0.02 to 0.11 Ni |m| 0.81 to 0.91

Our DFT code, U-ramping in r²SCAN+U, polymorph S33 (some columns)
ramp step   1: up U = 0.0000 eV  F+E_penalty+E_count = -61358.31736910 eV  (n_scf = 32, accepted)
ramp step   2: up U = 0.2500 eV  F+E_penalty+E_count = -61357.60157664 eV  (n_scf = 13, accepted)
ramp step   3: up U = 0.5000 eV  F+E_penalty+E_count = -61356.89010646 eV  (n_scf = 13, accepted)
ramp step   4: up U = 1.0000 eV  F+E_penalty+E_count = -61355.48011124 eV  (n_scf = 13, accepted)
ramp step   5: up U = 1.5000 eV  F+E_penalty+E_count = -61354.08733294 eV  (n_scf = 14, accepted)
ramp step   6: up U = 2.2500 eV  F+E_penalty+E_count = -61352.03030814 eV  (n_scf = 14, accepted)
ramp step   7: up U = 3.0000 eV  F+E_penalty+E_count = -61350.01162160 eV  (n_scf = 14, accepted)
ramp step   8: up U = 3.7500 eV  F+E_penalty+E_count = -61348.03096613 eV  (n_scf = 22, accepted)
ramp step   9: up U = 4.5000 eV  F+E_penalty+E_count = -61346.08799717 eV  (n_scf = 18, accepted)
ramp step  10: up U = 5.2500 eV  F+E_penalty+E_count = -61344.18234609 eV  (n_scf = 18, accepted)
ramp step  11: up U = 6.0000 eV  F+E_penalty+E_count = -61342.31363047 eV  (n_scf = 14, accepted)
ramp step  12: up U = 6.7500 eV  F+E_penalty+E_count = -61340.48146042 eV  (n_scf = 17, accepted)
ramp step  13: up U = 7.5000 eV  F+E_penalty+E_count = -61338.68544144 eV  (n_scf = 14, accepted)
ramp step  14: up U = 8.2500 eV  F+E_penalty+E_count = -61336.92517509 eV  (n_scf = 17, accepted)
(the later steps, up to the full U, are left out; the next table has where the ramp ended)

The routes to the ground state at that U, polymorph S33. Each is named for its start, which the run is free to leave. The fillings tried have the nominal charge's count of electrons, or one within an electron of it. Where none of them beat the state that the search began with, an element's lowest filling is that state's
route                          E (eV)        gap (eV)  moments (μB)
lowest of all                  -61332.73107  0.0       Ni -0.01,-0.01,+0.81,+0.81,+0.95,+0.95
each element's lowest filling  -61332.73107  0.0       Ni -0.01,-0.01,+0.81,+0.81,+0.95,+0.95
Our code's search              -61332.18184  0.0       Ni +0.00,+0.00,+0.01,+0.01,+0.01,+0.01
U-ramping                      -61332.17928  0.0       Ni +0.00,+0.00,-0.00,-0.00,-0.00,-0.00

Unlike fillings after relaxation of the cell and atoms in r²SCAN+U+D4, polymorph S33. The spin orders are calculated on filling 1
state      atoms  volume (Å³ an atom)  space group  E (eV)        gap (eV)  moments (μB)
filling 1  16     16.605               P1           -61336.89427  0.0       Ni -0.03,-0.01,+0.93,+0.93,+0.98,+0.97
filling 2  16     14.957               P1           -61334.49961  0.0       Ni -0.00,-0.00,-0.00,-0.00,-0.00,-0.00
